# A shear to the peak of the stress for S1: K3CrB2O6

Its self-consistent runs, the preliminary ones and those for corrections included. Energies and band edges depend on the cutoff and k-points, and different programs and functionals share no zero. A gap that is reported also takes in k-points off these meshes
| Program | Functional | Cutoff (eV) | Cell | Å³/atom | k-points | Energy (eV) | Band edges on its mesh (eV) | Pressure (GPa) | Largest force (eV/Å) |
| --- | --- | --- | --- | --- | --- | --- | --- | --- | --- |
| Our DFT code | r2scan+rvv10 (spin) | 500 | K6Cr2B4O12 | 13.269 | 17 | −23484.98559 | 6.1361 9.4174 | 0.116 | 0.0770 |
| Our DFT code | r2scan+rvv10 (spin) | 500 | K6Cr2B4O12 | 13.293 | 17 | −23484.98671 | 6.1254 9.4017 | −0.004 | 0.0116 |
| Our DFT code | r2scan+rvv10 (spin) | 500 | K6Cr2B4O12 | 13.293 | 48 | −23484.98673 | 6.1282 9.4018 | −0.004 | 0.0116 |
| Our DFT code | r2scan+rvv10 (spin) | 500 | K6Cr2B4O12 | 13.293 | 20 | −23484.98318 | 6.1334 9.4233 | 0.071 | 0.0007 |
| Our DFT code | r2scan+rvv10 (spin) | 500 | K6Cr2B4O12 | 13.426 | 20 | −23484.97411 | 6.0394 9.3143 | −0.510 | 0.0014 |
| Our DFT code | r2scan+rvv10 (spin) | 500 | K6Cr2B4O12 | 13.426 | 20 | −23484.97567 | 6.0040 9.2900 | −0.554 | 0.0006 |
| Our DFT code | r2scan+rvv10 (spin) | 500 | K6Cr2B4O12 | 13.426 | 20 | −23484.97576 | 6.0342 9.3117 | −0.463 | 0.0006 |
| Our DFT code | r2scan+rvv10 (spin) | 500 | K6Cr2B4O12 | 13.309 | 20 | −23484.98355 | 6.1157 9.4063 | −0.001 | 0.0004 |
| Our DFT code | r2scan+rvv10 (spin) | 500 | K6Cr2B4O12 | 13.354 | 20 | −23484.94421 | 6.1062 9.4365 | 0.161 | 0.0014 |
| Our DFT code | r2scan+rvv10 (spin) | 500 | K6Cr2B4O12 | 13.388 | 20 | −23484.94658 | 6.0728 9.4021 | 0.058 | 0.0019 |
| Our DFT code | r2scan+rvv10 (spin) | 500 | K6Cr2B4O12 | 13.410 | 20 | −23484.96090 | 6.0241 9.3438 | −0.233 | 0.0013 |
| Our DFT code | r2scan+rvv10 (spin) | 500 | K6Cr2B4O12 | 13.391 | 20 | −23484.96389 | 6.0447 9.3624 | −0.168 | 0.0004 |
| Our DFT code | r2scan+rvv10 (spin) | 500 | K6Cr2B4O12 | 13.340 | 20 | −23484.96628 | 6.1028 9.4156 | 0.032 | 0.0004 |
| Our DFT code | r2scan+rvv10 (spin) | 500 | K6Cr2B4O12 | 13.349 | 20 | −23484.96657 | 6.0915 9.4059 | −0.003 | 0.0003 |
| Our DFT code | r2scan+rvv10 (spin) | 500 | K6Cr2B4O12 | 13.348 | 20 | −23484.96656 | 6.0930 9.4077 | 0.004 | 0.0011 |
| Our DFT code | r2scan+rvv10 (spin) | 500 | K6Cr2B4O12 | 13.349 | 20 | −23484.96656 | 6.0920 9.4064 | −0.002 | 0.0009 |
| Our DFT code | r2scan+rvv10 (spin) | 500 | K6Cr2B4O12 | 13.324 | 20 | −23484.97469 | 6.1088 9.4135 | 0.025 | 0.0010 |
| Our DFT code | r2scan+rvv10 (spin) | 500 | K6Cr2B4O12 | 13.329 | 20 | −23484.97476 | 6.1027 9.4081 | 0.003 | 0.0017 |
| Our DFT code | r2scan+rvv10 (spin) | 500 | K6Cr2B4O12 | 13.330 | 20 | −23484.97476 | 6.1016 9.4067 | −0.003 | 0.0017 |
| Our DFT code | r2scan+rvv10 (spin) | 500 | K6Cr2B4O12 | 13.330 | 20 | −23484.97476 | 6.1023 9.4076 | 0.001 | 0.0013 |
| Our DFT code | r2scan+rvv10 (spin) | 500 | K6Cr2B4O12 | 13.351 | 20 | −23484.96164 | 6.0932 9.4138 | 0.033 | 0.0019 |
| Our DFT code | r2scan+rvv10 (spin) | 500 | K6Cr2B4O12 | 13.354 | 20 | −23484.96167 | 6.0893 9.4105 | 0.020 | 0.0019 |
| Our DFT code | r2scan+rvv10 (spin) | 500 | K6Cr2B4O12 | 13.360 | 20 | −23484.96169 | 6.0836 9.4049 | −0.006 | 0.0010 |
| Our DFT code | r2scan+rvv10 (spin) | 500 | K6Cr2B4O12 | 13.359 | 20 | −23484.96168 | 6.0844 9.4058 | 0.002 | 0.0016 |
| Our DFT code | r2scan+rvv10 (spin) | 500 | K6Cr2B4O12 | 13.388 | 20 | −23484.94663 | 6.0729 9.4019 | 0.064 | 0.0021 |
| Our DFT code | r2scan+rvv10 (spin) | 500 | K6Cr2B4O12 | 13.403 | 20 | −23484.94727 | 6.0593 9.3882 | 0.043 | 0.0010 |
| Our DFT code | r2scan+rvv10 (spin) | 500 | K6Cr2B4O12 | 13.464 | 20 | −23484.94464 | 5.9553 9.2863 | −0.458 | 0.0007 |
| Our DFT code | r2scan+rvv10 (spin) | 500 | K6Cr2B4O12 | 13.407 | 20 | −23484.96077 | 6.0258 9.3458 | −0.221 | 0.0004 |
| Our DFT code | r2scan+rvv10 (spin) | 500 | K6Cr2B4O12 | 13.345 | 20 | −23484.96512 | 6.1049 9.4144 | 0.011 | 0.0018 |
| Our DFT code | r2scan+rvv10 (spin) | 500 | K6Cr2B4O12 | 13.354 | 20 | −23484.96655 | 6.0861 9.4007 | −0.027 | 0.0009 |
| Our DFT code | r2scan+rvv10 (spin) | 500 | K6Cr2B4O12 | 13.350 | 20 | −23484.96656 | 6.0912 9.4055 | −0.008 | 0.0009 |
| Our DFT code | r2scan+rvv10 (spin) | 500 | K6Cr2B4O12 | 13.348 | 20 | −23484.96656 | 6.0929 9.4074 | 0.005 | 0.0017 |
| Our DFT code | r2scan+rvv10 (spin) | 500 | K6Cr2B4O12 | 13.348 | 20 | −23484.96656 | 6.0922 9.4067 | 0.001 | 0.0014 |
| Our DFT code | r2scan+rvv10 (spin) | 500 | K6Cr2B4O12 | 13.344 | 20 | −23484.96864 | 6.0928 9.4058 | −0.005 | 0.0006 |
| Our DFT code | r2scan+rvv10 (spin) | 500 | K6Cr2B4O12 | 13.343 | 20 | −23484.96865 | 6.0938 9.4070 | 0.002 | 0.0013 |
| Our DFT code | r2scan+rvv10 (spin) | 500 | K6Cr2B4O12 | 13.373 | 20 | −23484.95416 | 6.0774 9.4081 | 0.020 | 0.0010 |
| Our DFT code | r2scan+rvv10 (spin) | 500 | K6Cr2B4O12 | 13.378 | 20 | −23484.95417 | 6.0724 9.4029 | 0.003 | 0.0005 |
| Our DFT code | r2scan+rvv10 (spin) | 500 | K6Cr2B4O12 | 13.379 | 20 | −23484.95415 | 6.0712 9.4019 | 0.000 | 0.0016 |
